# A pull to the peak of the stress for S1: RbYbAu3

Its self-consistent runs, the preliminary ones and those for corrections included. Energies and band edges depend on the cutoff and k-points, and different programs and functionals share no zero
| Program | Functional | Cutoff (eV) | Cell | Å³/atom | k-points | Energy (eV) | Pressure (GPa) | Largest force (eV/Å) |
| --- | --- | --- | --- | --- | --- | --- | --- | --- |
| Our DFT code | r2scan+rvv10 | 500 | Rb2Yb2Au6 | 25.342 | 36 | −113127.60247 | −0.014 | 0.0093 |
| Our DFT code | r2scan+rvv10 | 500 | Rb2Yb2Au6 | 25.342 | 80 | −113127.60184 | −0.007 | 0.0286 |
| Our DFT code | r2scan+rvv10 | 500 | Rb2Yb2Au6 | 25.452 | 56 | −113127.59722 | −0.021 | 0.0015 |
| Our DFT code | r2scan+rvv10 | 500 | Rb2Yb2Au6 | 25.744 | 56 | −113127.58987 | −0.734 | 0.0015 |
| Our DFT code | r2scan+rvv10 | 500 | Rb2Yb2Au6 | 25.665 | 56 | −113127.59336 | −0.570 | 0.0001 |
| Our DFT code | r2scan+rvv10 | 500 | Rb2Yb2Au6 | 25.505 | 56 | −113127.59751 | −0.158 | 0.0006 |
| Our DFT code | r2scan+rvv10 | 500 | Rb2Yb2Au6 | 25.502 | 56 | −113127.59751 | −0.151 | 0.0008 |
| Our DFT code | r2scan+rvv10 | 500 | Rb2Yb2Au6 | 25.973 | 56 | −113127.54513 | −0.470 | 0.0017 |
| Our DFT code | r2scan+rvv10 | 500 | Rb2Yb2Au6 | 26.017 | 56 | −113127.54565 | −0.565 | 0.0012 |
| Our DFT code | r2scan+rvv10 | 500 | Rb2Yb2Au6 | 26.018 | 56 | −113127.54565 | −0.566 | 0.0001 |
| Our DFT code | r2scan+rvv10 | 500 | Rb2Yb2Au6 | 26.685 | 56 | −113127.40978 | −0.669 | 0.0011 |
| Our DFT code | r2scan+rvv10 | 500 | Rb2Yb2Au6 | 26.757 | 56 | −113127.41011 | −0.828 | 0.0013 |
| Our DFT code | r2scan+rvv10 | 500 | Rb2Yb2Au6 | 26.759 | 56 | −113127.41016 | −0.826 | 0.0009 |
| Our DFT code | r2scan+rvv10 | 500 | Rb2Yb2Au6 | 27.482 | 56 | −113127.25979 | −0.506 | 0.0008 |
| Our DFT code | r2scan+rvv10 | 500 | Rb2Yb2Au6 | 27.612 | 56 | −113127.26116 | −0.714 | 0.0006 |
| Our DFT code | r2scan+rvv10 | 500 | Rb2Yb2Au6 | 27.630 | 56 | −113127.26115 | −0.747 | 0.0012 |
| Our DFT code | r2scan+rvv10 | 500 | Rb2Yb2Au6 | 26.391 | 56 | −113127.48379 | −0.767 | 0.0007 |
| Our DFT code | r2scan+rvv10 | 500 | Rb2Yb2Au6 | 26.382 | 56 | −113127.48382 | −0.743 | 0.0024 |
| Our DFT code | r2scan+rvv10 | 500 | Rb2Yb2Au6 | 27.196 | 56 | −113127.33343 | −0.852 | 0.0011 |
| Our DFT code | r2scan+rvv10 | 500 | Rb2Yb2Au6 | 27.180 | 56 | −113127.33348 | −0.812 | 0.0018 |
| Our DFT code | r2scan+rvv10 | 500 | Rb2Yb2Au6 | 26.571 | 56 | −113127.44790 | −0.806 | 0.0014 |
